# Vibrations at the zone centre, in DFT: Hf8GaMo4, polymorph F2

Hf8GaMo4 is treated as an alloy, with no charges.

Settings, polymorph F2 of Hf8GaMo4
Our DFT code, 500 eV, 0 K, no spin or spin–orbit coupling; structure and forces: r²SCAN+rVV10
state that was run: F2-1
occupations: Gaussian smearing of 0.1 eV; no gap in r²SCAN+rVV10 on the 11×4×2 k-mesh
within 0.02 Å the structure has the symmetry C2/m, so a line or a tensor's entry that only P-1 allows may be a remnant of the relaxation
error bars cover: k-mesh, cutoff, step and force noise; never the functional's error or temperature
not calculated: wave vectors other than Γ, anharmonicity

Optical modes at Γ, polymorph F2 of Hf8GaMo4: P-1, 26 atoms, 19.04 Å³/atom
modes: 75; imaginary: 0; noise floor of the force constants, for the lowest mode: 1 cm⁻¹
total energy at rest: -11499.8075 eV/atom, comparable only within one build of our DFT code
Raman active: 39Ag; infrared active: 36Au; silent: none
mode  cm⁻¹         symmetry  kinetic energy; motion
1     41.5 ± 0.5   Ag        Hf 83%
2     44.1         Ag        Hf 82%
74    209.1        Au        Mo 89%
75    218.4 ± 1.2  Ag        Mo 96%

The learned potential's modes at Γ less DFT's, paired in order, polymorph F2 of Hf8GaMo4
mean: -2.5 cm⁻¹; root mean square: 4.0; largest in size: 17.3
the potential's lowest: 41 cm⁻¹; its highest: 201

Wall time and hardware
Our DFT code, r²SCAN+rVV10, a relaxation of the cell and the atoms: 26 atoms (P-1 at rest), 11×4×2 k-points, 500 eV, 32 s on one NVIDIA GB200 GPU
Our DFT code, r²SCAN+rVV10, the forces and stress at rest: 26 atoms (P-1 at rest), 11×4×2 k-points, 500 eV, 6 s on one NVIDIA GB200 GPU
Our DFT code, r²SCAN+rVV10, the forces of a displaced cell: 26 atoms (P-1 at rest), 11×4×2 k-points, 500 eV, 8 s (median of 78 runs) on one NVIDIA GB200 GPU
Our DFT code, r²SCAN+rVV10, the forces of a frozen mode: 26 atoms (P-1 at rest), 11×4×2 k-points, 500 eV, 7 s (median of 4 runs) on one NVIDIA GB200 GPU
Our DFT code, r²SCAN+rVV10, the forces of a frozen mode: 26 atoms (P-1 at rest), 16×6×3 k-points, 500 eV, 14 s (median of 4 runs) on one NVIDIA GB200 GPU
Our DFT code, r²SCAN+rVV10, the forces of a frozen mode: 26 atoms (P-1 at rest), 11×4×2 k-points, 650 eV, 8 s (median of 4 runs) on one NVIDIA GB200 GPU
